# A search for the first reaction for F2-1: Y12ZnSn4

Its self-consistent runs, the preliminary ones and those for corrections included. Energies and band edges depend on the cutoff and k-points, and different programs and functionals share no zero
| Program | Functional | Cutoff (eV) | Cell | Å³/atom | k-points | Energy (eV) | Pressure (GPa) | Largest force (eV/Å) |
| --- | --- | --- | --- | --- | --- | --- | --- | --- |
| VASP | r2scan+rvv10 (spin) | 500 | Y10Sn6 | 28.647 | 4 | −361.02532 |  | 0.0621 |
| VASP | r2scan+rvv10 (spin) | 600 | Y10Sn6 | 28.359 | 9 | −360.97263 | 0.002 | 0.0121 |
| VASP | r2scan+rvv10 (spin) | 600 | Y10Sn6 | 28.359 | 9 | −360.97263 | 0.007 | 0.0124 |
| VASP | r2scan+rvv10 (spin) | 500 | Y10Sn6 | 28.359 | 12 | −360.92973 |  | 0.0174 |
| VASP | r2scan+rvv10 | 500 | Y10Sn6 | 28.359 | 12 | −360.91715 |  | 0.0025 |
| VASP | r2scan+rvv10 (spin) | 600 | Y10Sn6 | 28.359 | 20 | −360.94903 | 0.005 | 0.0122 |
| VASP | r2scan+rvv10 (spin) | 500 | Y8Zn4 | 25.860 | 9 | −197.83976 |  | 0.1263 |
| VASP | r2scan+rvv10 | 600 | Y8Zn4 | 25.525 | 9 | −197.87059 | −0.041 | 0.0048 |
| VASP | r2scan+rvv10 | 600 | Y8Zn4 | 25.525 | 30 | −197.90396 | 0.138 | 0.0813 |
| VASP | r2scan+rvv10 (spin) | 500 | Y8Zn4 | 25.525 | 24 | −197.89716 |  | 0.0914 |
| VASP | r2scan+rvv10 | 500 | Y8Zn4 | 25.525 | 24 | −197.89714 |  | 0.0908 |
| VASP | r2scan+rvv10 | 600 | Y8Zn4 | 25.525 | 39 | −197.90337 | 0.166 | 0.0842 |
| VASP | r2scan+rvv10 (spin) | 500 | Y12Zn4N4 | 21.328 | 8 | −330.92814 |  | 0.1083 |
| VASP | r2scan+rvv10 | 600 | Y12Zn4N4 | 21.034 | 10 | −331.01154 | −0.023 | 0.0066 |
| VASP | r2scan+rvv10 (spin) | 500 | Y12Zn4N4 | 21.034 | 20 | −330.98828 |  | 0.0100 |
| VASP | r2scan+rvv10 | 500 | Y12Zn4N4 | 21.034 | 20 | −330.98828 |  | 0.0094 |
| VASP | r2scan+rvv10 | 600 | Y12Zn4N4 | 21.034 | 30 | −330.99199 | 0.259 | 0.0130 |
| VASP | r2scan+rvv10 (spin) | 500 | Y1N1 | 14.771 | 16 | −33.11920 |  | 0.0000 |
| VASP | r2scan+rvv10 | 600 | Y1N1 | 14.582 | 16 | −33.12254 | 0.204 | 0.0000 |
| VASP | r2scan+rvv10 | 600 | Y1N1 | 14.582 | 72 | −33.12867 | 0.083 | 0.0000 |
| VASP | r2scan+rvv10 | 600 | Y1N1 | 14.582 | 35 | −33.12814 | 0.101 | 0.0000 |
| VASP | r2scan+rvv10 (spin) | 500 | Y3Sn1N1 | 21.807 | 8 | −99.72521 |  | 0.0000 |
| VASP | r2scan+rvv10 (spin) | 600 | Y3Sn1N1 | 21.847 | 10 | −99.77016 | −0.023 | 0.0000 |
| VASP | r2scan+rvv10 (spin) | 600 | Y3Sn1N1 | 21.845 | 10 | −99.77016 | −0.019 | 0.0000 |
| VASP | r2scan+rvv10 (spin) | 500 | Y3Sn1N1 | 21.847 | 19 | −99.73265 |  | 0.0000 |
| VASP | r2scan+rvv10 | 500 | Y3Sn1N1 | 21.847 | 19 | −99.73104 |  | 0.0000 |
| VASP | r2scan+rvv10 | 600 | Y3Sn1N1 | 21.847 | 28 | −99.76915 | −0.077 | 0.0000 |
| VASP | r2scan+rvv10 (spin) | 500 | Y10Zn4Sn2 | 26.241 | 5 | −291.28229 |  | 0.1071 |
| VASP | r2scan+rvv10 | 600 | Y10Zn4Sn2 | 26.167 | 6 | −291.33690 | 0.001 | 0.0044 |
| VASP | r2scan+rvv10 (spin) | 500 | Y10Zn4Sn2 | 26.167 | 12 | −291.31287 |  | 0.0148 |
| VASP | r2scan+rvv10 | 500 | Y10Zn4Sn2 | 26.167 | 12 | −291.31288 |  | 0.0154 |
| VASP | r2scan+rvv10 | 600 | Y10Zn4Sn2 | 26.167 | 18 | −291.31903 | 0.045 | 0.0126 |
